# More states and competing phases in DFT: Eu3LuMg

DFT here is VASP in r²SCAN+rVV10.

LuMg, as DFT relaxed it:
Pm-3m; a 3.710, b 3.710, c 3.710, α 90.0, β 90.0, γ 90.0
Lu 1b 0.500 0.500 0.500
Mg 1a 0.000 0.000 0.000
Lu has 14 neighbours at 3.21–3.71 Å; Mg has 8 neighbours at 3.21 Å.

The relaxation of LuMg on the coarser k-mesh, printed by the script:
step  energy/eV  volume/Å³  force/(eV/Å)  pressure/GPa  cycles
   1  -41.46009     51.293             0        -0.272      12
   2  -41.45825     50.274             0         0.748      13
   3  -41.46025     51.074             0        -0.061      14

VASP's OSZICAR for LuMg, on the final 9×9×9 k-mesh:
       N       E                     dE             d eps       ncg     rms          rms(c)
DAV:   1    -0.414628366358E+02   -0.41463E+02   -0.62453E-01  2848   0.574E+00    0.861E-01
DAV:   2    -0.414406028332E+02    0.22234E-01   -0.70630E-02  2832   0.276E+00    0.181E-01
DAV:   3    -0.414416857125E+02   -0.10829E-02   -0.59113E-03  3328   0.499E-01    0.146E-01
DAV:   4    -0.414425577974E+02   -0.87208E-03   -0.77487E-04  3728   0.194E-01    0.755E-02
DAV:   5    -0.414431949838E+02   -0.63719E-03   -0.26965E-04  3584   0.787E-02    0.164E-02
DAV:   6    -0.414432103205E+02   -0.15337E-04   -0.19709E-05  2832   0.348E-02    0.283E-03
DAV:   7    -0.414432273416E+02   -0.17021E-04   -0.13697E-06  2848   0.596E-03    0.165E-03
DAV:   8    -0.414432306234E+02   -0.32818E-05   -0.14972E-07  1792   0.269E-03    0.390E-04
DAV:   9    -0.414432295371E+02    0.10863E-05   -0.36088E-08  1408   0.714E-04    0.188E-04
DAV:  10    -0.414432292921E+02    0.24495E-06   -0.77802E-09  1344   0.346E-04
   1 F= -.41443229E+02 E0= -.41439478E+02  d E =-.750287E-02

Lu3Mg, as DFT relaxed it:
P4/mmm; a 3.518, b 3.518, c 8.849, α 90.0, β 90.0, γ 90.0
Lu 2h 0.500 0.500 0.764
Lu 1b 0.000 0.000 0.500
Mg 1a 0.000 0.000 0.000
Lu has 12 neighbours at 3.25–3.52 Å; Mg has 8 neighbours at 3.25 Å.

The relaxation of Lu3Mg on the coarser k-mesh, printed by the script:
step   energy/eV  volume/Å³  force/(eV/Å)  pressure/GPa  cycles
   1  -115.93962    108.348        0.0751         0.454      12
   2  -115.93619    110.517        0.0257        -0.471      16
   3  -115.94621    109.939         0.069        -0.177      15
   4  -115.94874    109.736        0.0138        -0.146      14
   5  -115.94903    109.513         0.001        -0.042      15

VASP's OSZICAR for Lu3Mg, on the final 9×9×4 k-mesh:
       N       E                     dE             d eps       ncg     rms          rms(c)
DAV:   1    -0.115969254527E+03   -0.11597E+03   -0.13162E+00  5416   0.664E+00    0.752E-01
DAV:   2    -0.115961888841E+03    0.73657E-02   -0.12592E-01  6536   0.301E+00    0.360E-01
DAV:   3    -0.115966085720E+03   -0.41969E-02   -0.14192E-02  6496   0.937E-01    0.315E-01
DAV:   4    -0.115967986732E+03   -0.19010E-02   -0.13585E-03  7652   0.321E-01    0.246E-01
DAV:   5    -0.115971395113E+03   -0.34084E-02   -0.22641E-03  6136   0.311E-01    0.557E-02
DAV:   6    -0.115971163484E+03    0.23163E-03   -0.29498E-04  6576   0.154E-01    0.163E-02
DAV:   7    -0.115971257332E+03   -0.93848E-04   -0.19542E-05  5860   0.350E-02    0.430E-03
DAV:   8    -0.115971283878E+03   -0.26546E-04   -0.27872E-06  4628   0.983E-03    0.131E-03
DAV:   9    -0.115971284583E+03   -0.70504E-06   -0.65479E-07  3100   0.637E-03
   1 F= -.11597128E+03 E0= -.11596126E+03  d E =-.200414E-01

LuMg2, as DFT relaxed it:
P63/mmc; a 5.942, b 5.942, c 9.623, α 90.0, β 90.0, γ 120.0
Lu 4f 0.333 0.667 0.938
Mg 6h 0.829 0.658 0.750
Mg 2a 0.000 0.000 0.000
Lu has 16 neighbours at 3.44–3.63 Å; Mg has 12 neighbours at 2.89–3.48 Å.

The relaxation of LuMg2 on the coarser k-mesh, printed by the script:
step   energy/eV  volume/Å³  force/(eV/Å)  pressure/GPa  cycles
   1  -181.97669    296.696        0.0805        -0.438      10
   2  -181.97411    290.802        0.0869         0.545      13
   3  -181.98535    294.131        0.0359         -0.08      10
   4  -181.98629    293.774        0.0049         0.055      13
   5  -181.98633    294.261        0.0055        -0.073      11

VASP's OSZICAR for LuMg2, on the final 7×7×4 k-mesh:
       N       E                     dE             d eps       ncg     rms          rms(c)
DAV:   1    -0.182128876189E+03   -0.18213E+03   -0.28535E+00  4212   0.778E+00    0.113E+00
DAV:   2    -0.182114593010E+03    0.14283E-01   -0.25857E-01  5296   0.342E+00    0.597E-01
DAV:   3    -0.182121694157E+03   -0.71011E-02   -0.19239E-02  5368   0.572E-01    0.490E-01
DAV:   4    -0.182128615443E+03   -0.69213E-02   -0.75720E-03  5208   0.405E-01    0.666E-02
DAV:   5    -0.182128540680E+03    0.74763E-04   -0.10758E-03  5216   0.238E-01    0.175E-02
DAV:   6    -0.182128597488E+03   -0.56808E-04   -0.84792E-05  4960   0.385E-02    0.827E-03
DAV:   7    -0.182128669833E+03   -0.72345E-04   -0.12531E-05  3968   0.137E-02    0.585E-03
DAV:   8    -0.182128659690E+03    0.10143E-04   -0.47017E-06  2832   0.880E-03    0.394E-03
DAV:   9    -0.182128657013E+03    0.26771E-05   -0.77429E-07  2208   0.401E-03
   1 F= -.18212866E+03 E0= -.18210204E+03  d E =-.532329E-01

Eu19Mg8, as DFT relaxed it:
Im-3m; a 12.409, b 12.409, c 12.409, α 90.0, β 90.0, γ 90.0
Eu 24h 0.824 0.176 0.500
Eu 12e 0.000 0.000 0.688
Eu 2a 0.000 0.000 0.000
Mg 16f 0.673 0.327 0.327
Eu has 10 to 14 neighbours at 3.41–4.02 Å; Mg has 11 neighbours at 3.32–4.06 Å.

The relaxation of Eu19Mg8 on the coarser k-mesh, printed by the script:
step   energy/eV  volume/Å³  force/(eV/Å)  pressure/GPa  cycles
   1   -772.7586    982.135         0.161        -0.632      47
   2  -772.81795    962.623        0.1671        -0.381      48
   3  -772.91253    937.069        0.0614         0.395      34
   4  -772.95357    955.437        0.0388        -0.047      19

VASP's OSZICAR for Eu19Mg8, on the final 4×4×4 k-mesh:
       N       E                     dE             d eps       ncg     rms          rms(c)
DAV:   1     0.417297111231E+04    0.41730E+04   -0.14736E+05 10770   0.153E+03
DAV:   2     0.492221643345E+03   -0.36807E+04   -0.32718E+04 11280   0.338E+02
DAV:   3    -0.604651556448E+03   -0.10969E+04   -0.94977E+03 10575   0.203E+02
DAV:   4    -0.768303805947E+03   -0.16365E+03   -0.15183E+03 15960   0.906E+01
DAV:   5    -0.779342563567E+03   -0.11039E+02   -0.10586E+02 17175   0.268E+01
DAV:   6    -0.780551529083E+03   -0.12090E+01   -0.12001E+01 20745   0.634E+00    0.150E+02
DAV:   7    -0.760445443440E+03    0.20106E+02   -0.77183E+01 15465   0.308E+01    0.107E+02
DAV:   8    -0.771326017793E+03   -0.10881E+02   -0.38955E+01 15855   0.169E+01    0.103E+02
DAV:   9    -0.772339389812E+03   -0.10134E+01   -0.57436E+00 18015   0.670E+00    0.825E+01
DAV:  10    -0.796664232250E+03   -0.24325E+02   -0.61657E+00 17445   0.339E+01    0.200E+02
DAV:  11    -0.773168155194E+03    0.23496E+02   -0.27388E+01 16725   0.140E+01    0.567E+01
DAV:  12    -0.776703072971E+03   -0.35349E+01   -0.84797E+00 16845   0.822E+00    0.633E+01
DAV:  13    -0.776075643841E+03    0.62743E+00   -0.71655E-01 18555   0.296E+00    0.610E+01
DAV:  14    -0.776099160006E+03   -0.23516E-01   -0.15258E-01 19890   0.846E-01    0.598E+01
DAV:  15    -0.774843699946E+03    0.12555E+01   -0.62520E-01 17430   0.288E+00    0.447E+01
DAV:  16    -0.773916548530E+03    0.92715E+00   -0.79624E-01 17025   0.340E+00    0.250E+01
DAV:  17    -0.773605324820E+03    0.31122E+00   -0.31113E-01 18825   0.205E+00    0.185E+01
DAV:  18    -0.773258661102E+03    0.34666E+00   -0.26002E-01 17565   0.235E+00    0.125E+01
DAV:  19    -0.773058589574E+03    0.20007E+00   -0.20014E-01 18600   0.235E+00    0.640E+00
DAV:  20    -0.772997828164E+03    0.60761E-01   -0.10766E-01 18135   0.267E+00    0.423E+00
DAV:  21    -0.773033653858E+03   -0.35826E-01   -0.12935E-01 18105   0.328E+00    0.432E+00
DAV:  22    -0.773035745141E+03   -0.20913E-02   -0.80777E-02 15210   0.105E+00    0.496E+00
DAV:  23    -0.773031929995E+03    0.38151E-02   -0.72143E-03 19065   0.199E-01    0.443E+00
DAV:  24    -0.773032830243E+03   -0.90025E-03   -0.29155E-03 18120   0.241E-01    0.436E+00
DAV:  25    -0.773011301749E+03    0.21528E-01   -0.18028E-02 17025   0.132E+00    0.319E+00
DAV:  26    -0.773013848541E+03   -0.25468E-02   -0.10396E-02 16290   0.314E-01    0.353E+00
DAV:  27    -0.773014480151E+03   -0.63161E-03   -0.14753E-03 16620   0.342E-01    0.374E+00
DAV:  28    -0.773014379259E+03    0.10089E-03   -0.84887E-04 17610   0.304E-01    0.418E+00
DAV:  29    -0.773014500459E+03   -0.12120E-03   -0.59578E-04 15810   0.714E-02    0.423E+00
DAV:  30    -0.773014360969E+03    0.13949E-03   -0.12782E-04 18870   0.792E-02    0.434E+00
DAV:  31    -0.773014278403E+03    0.82566E-04   -0.94978E-05 16110   0.575E-02    0.451E+00
DAV:  32    -0.773014295756E+03   -0.17353E-04   -0.57668E-05 16935   0.614E-02    0.481E+00
DAV:  33    -0.773014273737E+03    0.22019E-04   -0.36915E-05 10425   0.230E-02    0.461E+00
DAV:  34    -0.773014333254E+03   -0.59518E-04   -0.47827E-05 14250   0.273E-02    0.390E+00
DAV:  35    -0.773014443249E+03   -0.10999E-03   -0.12026E-04 15015   0.290E-02    0.271E+00
DAV:  36    -0.773014606477E+03   -0.16323E-03   -0.21181E-04 14730   0.606E-02    0.165E+00
DAV:  37    -0.773014658590E+03   -0.52114E-04   -0.19636E-04 14775   0.456E-02    0.981E-01
DAV:  38    -0.773014668780E+03   -0.10190E-04   -0.69464E-05 13830   0.267E-02    0.834E-01
DAV:  39    -0.773014648726E+03    0.20054E-04   -0.14564E-05 10485   0.206E-02    0.774E-01
DAV:  40    -0.773014657236E+03   -0.85099E-05   -0.63114E-06  6615   0.140E-02    0.713E-01
DAV:  41    -0.773014642585E+03    0.14651E-04   -0.13372E-05 10515   0.278E-02    0.652E-01
DAV:  42    -0.773014654401E+03   -0.11816E-04   -0.74877E-06  6915   0.185E-02    0.559E-01
DAV:  43    -0.773014652875E+03    0.15262E-05   -0.54490E-06  6120   0.112E-02
   1 F= -.77301465E+03 E0= -.77294511E+03  d E =-.139083E+00  mag=   147.9141

EuMg3, as DFT relaxed it:
Fm-3m; a 7.470, b 7.470, c 7.470, α 90.0, β 90.0, γ 90.0
Eu 4a 0.000 0.000 0.000
Mg 4b 0.500 0.000 0.000
Mg 8c 0.250 0.750 0.750
Eu has 14 neighbours at 3.23–3.74 Å; Mg has 4 or 14 neighbours at 3.23–3.74 Å.

The relaxation of EuMg3 on the coarser k-mesh, printed by the script:
step  energy/eV  volume/Å³  force/(eV/Å)  pressure/GPa  cycles
   1  -51.32063    105.136             0         -0.42      22
   2  -51.32154    103.047             0        -0.016      18
   3  -51.32224    103.595             0         0.079      17
   4  -51.29908    108.862             0        -1.563      19
   5  -51.32218    104.215             0        -0.186      23

VASP's OSZICAR for EuMg3, on the final 8×8×8 k-mesh:
       N       E                     dE             d eps       ncg     rms          rms(c)
DAV:   1     0.140608300863E+03    0.14061E+03   -0.97694E+03  3248   0.963E+02
DAV:   2    -0.219058608833E+02   -0.16251E+03   -0.14674E+03  3536   0.203E+02
DAV:   3    -0.501902213079E+02   -0.28284E+02   -0.26597E+02  4180   0.871E+01
DAV:   4    -0.519973415110E+02   -0.18071E+01   -0.17835E+01  4636   0.229E+01
DAV:   5    -0.521235998253E+02   -0.12626E+00   -0.12551E+00  5856   0.401E+00
DAV:   6    -0.521410400366E+02   -0.17440E-01   -0.17421E-01  4264   0.130E+00    0.381E+01
DAV:   7    -0.504841459219E+02    0.16569E+01   -0.36672E+00  4904   0.162E+01    0.258E+01
DAV:   8    -0.514526832477E+02   -0.96854E+00   -0.17716E+00  4920   0.984E+00    0.239E+01
DAV:   9    -0.513435065585E+02    0.10918E+00   -0.46451E-01  5140   0.338E+00    0.176E+01
DAV:  10    -0.517945207862E+02   -0.45101E+00   -0.11168E+00  4652   0.507E+00    0.228E+01
DAV:  11    -0.513232940761E+02    0.47123E+00   -0.23988E+00  4444   0.756E+00    0.976E+00
DAV:  12    -0.513199764907E+02    0.33176E-02   -0.49051E-02  3656   0.138E+00    0.861E+00
DAV:  13    -0.513409930901E+02   -0.21017E-01   -0.14673E-02  4944   0.144E+00    0.412E+00
DAV:  14    -0.513493438136E+02   -0.83507E-02   -0.78554E-03  5228   0.786E-01    0.636E-01
DAV:  15    -0.513521370464E+02   -0.27932E-02   -0.16921E-03  5012   0.340E-01    0.375E-01
DAV:  16    -0.513520661891E+02    0.70857E-04   -0.13767E-03  5024   0.271E-01    0.165E-01
DAV:  17    -0.513521830240E+02   -0.11683E-03   -0.78913E-04  5124   0.201E-01    0.170E-01
DAV:  18    -0.513522363005E+02   -0.53277E-04   -0.93663E-05  4760   0.706E-02    0.221E-01
DAV:  19    -0.513522289022E+02    0.73983E-05   -0.33931E-05  4828   0.397E-02    0.691E-02
DAV:  20    -0.513522325834E+02   -0.36811E-05   -0.10056E-05  4852   0.245E-02    0.342E-02
DAV:  21    -0.513522321899E+02    0.39342E-06   -0.18701E-06  2316   0.106E-02
   1 F= -.51352232E+02 E0= -.51343922E+02  d E =-.166201E-01  mag=     7.1229

EuMg, as DFT relaxed it:
Pm-3m; a 3.992, b 3.992, c 3.992, α 90.0, β 90.0, γ 90.0
Eu 1b 0.500 0.500 0.500
Mg 1a 0.000 0.000 0.000
Eu has 14 neighbours at 3.46–3.99 Å; Mg has 8 neighbours at 3.46 Å.

The relaxation of EuMg on the coarser k-mesh, printed by the script:
step  energy/eV  volume/Å³  force/(eV/Å)  pressure/GPa  cycles
   1  -43.10748     64.127             0        -0.205      26
   2  -43.10754     62.853             0         0.279      19
   3   -43.1079     63.618             0        -0.013      16

VASP's OSZICAR for EuMg, on the final 8×8×8 k-mesh:
       N       E                     dE             d eps       ncg     rms          rms(c)
DAV:   1     0.811360639669E+02    0.81136E+02   -0.97471E+03  4496   0.806E+02
DAV:   2    -0.319098762009E+02   -0.11305E+03   -0.10237E+03  5328   0.161E+02
DAV:   3    -0.431153296729E+02   -0.11205E+02   -0.11035E+02  5760   0.492E+01
DAV:   4    -0.435826100820E+02   -0.46728E+00   -0.46544E+00  7568   0.779E+00
DAV:   5    -0.435971129038E+02   -0.14503E-01   -0.14499E-01  6000   0.931E-01
DAV:   6    -0.435972614908E+02   -0.14859E-03   -0.14858E-03  7584   0.114E-01    0.357E+01
DAV:   7    -0.424477504754E+02    0.11495E+01   -0.37615E+00  7408   0.144E+01    0.247E+01
DAV:   8    -0.430981329591E+02   -0.65038E+00   -0.16466E+00  6048   0.799E+00    0.240E+01
DAV:   9    -0.430706292332E+02    0.27504E-01   -0.36886E-01  5920   0.259E+00    0.185E+01
DAV:  10    -0.434295783781E+02   -0.35895E+00   -0.13994E+00  5328   0.501E+00    0.242E+01
DAV:  11    -0.431034875288E+02    0.32609E+00   -0.30603E+00  5072   0.643E+00    0.584E+00
DAV:  12    -0.431079013219E+02   -0.44138E-02   -0.42908E-02  5232   0.134E+00    0.485E+00
DAV:  13    -0.431425178977E+02   -0.34617E-01   -0.19643E-01  6384   0.236E+00    0.353E+00
DAV:  14    -0.431218030571E+02    0.20715E-01   -0.53922E-02  5552   0.100E+00    0.193E+00
DAV:  15    -0.431197475029E+02    0.20556E-02   -0.78419E-03  6544   0.366E-01    0.969E-01
DAV:  16    -0.431197767259E+02   -0.29223E-04   -0.20093E-02  5936   0.487E-01    0.145E-01
DAV:  17    -0.431198904643E+02   -0.11374E-03   -0.14308E-03  5568   0.125E-01    0.423E-01
DAV:  18    -0.431205508119E+02   -0.66035E-03   -0.13062E-03  5456   0.159E-01    0.218E-01
DAV:  19    -0.431206106046E+02   -0.59793E-04   -0.23256E-04  6288   0.922E-02    0.105E-01
DAV:  20    -0.431206236785E+02   -0.13074E-04   -0.12396E-04  6208   0.613E-02    0.581E-02
DAV:  21    -0.431206289734E+02   -0.52949E-05   -0.12090E-05  5872   0.148E-02    0.530E-02
DAV:  22    -0.431206362847E+02   -0.73113E-05   -0.17619E-05  6192   0.178E-02    0.302E-02
DAV:  23    -0.431206343704E+02    0.19143E-05   -0.49014E-06  5712   0.114E-02    0.174E-02
DAV:  24    -0.431206341931E+02    0.17736E-06   -0.70224E-07  4512   0.477E-03
   1 F= -.43120634E+02 E0= -.43114905E+02  d E =-.114588E-01  mag=     7.2933
